# A search under pressure: Er3Al4O4F13

DFT here is VASP in r²SCAN+rVV10.

P1 at 8 GPa, as DFT relaxed it:
P1; a 6.185, b 6.357, c 6.731, α 111.9, β 100.4, γ 94.5
Er 0.192 0.669 0.863
Er 0.889 0.056 0.698
Er 0.138 0.245 0.297
Al 0.495 0.128 0.997
Al 0.691 0.726 0.154
Al 0.352 0.768 0.453
Al 0.656 0.516 0.534
O 0.192 0.063 0.962
O 0.517 0.849 0.014
O 0.634 0.735 0.407
O 0.377 0.558 0.577
F 0.714 0.331 0.669
F 0.806 0.185 0.031
F 0.521 0.271 0.286
F 0.108 0.822 0.553
F 0.871 0.011 0.331
F 0.526 0.429 0.998
F 0.143 0.294 0.685
F 0.907 0.456 0.439
F 0.919 0.636 0.059
F 0.291 0.958 0.324
F 0.831 0.748 0.767
F 0.498 0.016 0.709
F 0.232 0.532 0.194
Er has 6 or 9 O/F at 2.10–2.51 Å; Al has 5 or 6 O/F at 1.70–1.91 Å.

VASP's OSZICAR for P1 at 8 GPa, and the stress from its OUTCAR, to which the script adds a correction for the finite basis (the Pulay stress):
       N       E                     dE             d eps       ncg     rms          rms(c)
DAV:   1    -0.282438767120E+03   -0.28244E+03   -0.40232E+00 14096   0.186E+01    0.327E+00
DAV:   2    -0.282418748544E+03    0.20019E-01   -0.36497E-01 14400   0.427E+00    0.268E+00
DAV:   3    -0.282413275481E+03    0.54731E-02   -0.89453E-02 14992   0.233E+00    0.150E+00
DAV:   4    -0.282412412914E+03    0.86257E-03   -0.15726E-02 14464   0.113E+00    0.606E-01
DAV:   5    -0.282412244388E+03    0.16853E-03   -0.14772E-03 14488   0.256E-01    0.110E-01
DAV:   6    -0.282412220707E+03    0.23681E-04   -0.29244E-04 15168   0.127E-01    0.785E-02
DAV:   7    -0.282412241103E+03   -0.20396E-04   -0.87220E-06  7144   0.435E-02    0.114E-02
DAV:   8    -0.282412238853E+03    0.22502E-05   -0.32466E-06  6528   0.391E-02
   1 F= -.28241224E+03 E0= -.28241224E+03  d E =-.645254E-14
  in kB      77.70147    77.25252    77.66990    -0.06836    -0.12888    -0.31493
  external pressure =       77.54 kB  Pullay stress =        0.00 kB

S1 at 8 GPa, as DFT relaxed it:
P1; a 4.568, b 7.084, c 8.047, α 81.8, β 74.6, γ 88.5
Er 0.249 0.370 0.566
Er 0.689 0.814 0.171
Er 0.342 0.863 0.631
Al 0.704 0.487 0.873
Al 0.971 0.103 0.366
Al 0.200 0.129 0.956
Al 0.107 0.464 0.137
O 0.350 0.364 0.968
O 0.116 0.341 0.336
O 0.937 0.081 0.159
O 0.779 0.535 0.072
F 0.317 0.964 0.347
F 0.188 0.695 0.169
F 0.436 0.636 0.427
F 0.050 0.904 0.899
F 0.002 0.083 0.595
F 0.699 0.452 0.646
F 0.422 0.129 0.735
F 0.569 0.722 0.818
F 0.088 0.601 0.734
F 0.798 0.860 0.454
F 0.502 0.001 0.007
F 0.595 0.190 0.437
F 0.931 0.269 0.848
Er has 8 O/F at 2.07–2.47 Å; Al has 4 or 6 O/F at 1.72–1.94 Å.

VASP's OSZICAR for S1 at 8 GPa, and the stress from its OUTCAR, to which the script adds a correction for the finite basis (the Pulay stress):
       N       E                     dE             d eps       ncg     rms          rms(c)
DAV:   1    -0.282631907671E+03   -0.28263E+03   -0.40152E+00 12048   0.185E+01    0.343E+00
DAV:   2    -0.282595490305E+03    0.36417E-01   -0.40812E-01 12400   0.497E+00    0.274E+00
DAV:   3    -0.282590360232E+03    0.51301E-02   -0.11375E-01 13064   0.251E+00    0.166E+00
DAV:   4    -0.282589467304E+03    0.89293E-03   -0.28358E-02 12408   0.149E+00    0.655E-01
DAV:   5    -0.282588233781E+03    0.12335E-02   -0.34280E-03 12440   0.442E-01    0.183E-01
DAV:   6    -0.282588228635E+03    0.51455E-05   -0.10004E-03 12696   0.236E-01    0.928E-02
DAV:   7    -0.282588229542E+03   -0.90713E-06   -0.70372E-05  9712   0.776E-02
   1 F= -.28258823E+03 E0= -.28258823E+03  d E =-.360511E-31
  in kB      78.01314    78.05925    77.80505    -0.05875     0.08997    -0.20708
  external pressure =       77.96 kB  Pullay stress =        0.00 kB

P3 at 8 GPa, as DFT relaxed it:
P1; a 6.098, b 6.389, c 6.849, α 113.8, β 99.9, γ 93.1
Er 0.224 0.657 0.882
Er 0.886 0.053 0.706
Er 0.144 0.228 0.306
Al 0.478 0.199 0.989
Al 0.700 0.716 0.159
Al 0.352 0.758 0.456
Al 0.665 0.514 0.538
O 0.199 0.058 0.963
O 0.489 0.477 0.993
O 0.641 0.733 0.415
O 0.386 0.566 0.594
F 0.707 0.316 0.654
F 0.791 0.203 0.028
F 0.522 0.273 0.281
F 0.102 0.829 0.537
F 0.554 0.870 0.019
F 0.927 0.625 0.047
F 0.136 0.282 0.673
F 0.914 0.451 0.440
F 0.867 0.001 0.323
F 0.306 0.919 0.292
F 0.843 0.744 0.770
F 0.490 0.019 0.709
F 0.212 0.510 0.221
Er has 8 or 9 O/F at 2.11–2.56 Å; Al has 5 or 6 O/F at 1.72–1.90 Å.

VASP's OSZICAR for P3 at 8 GPa, and the stress from its OUTCAR, to which the script adds a correction for the finite basis (the Pulay stress):
       N       E                     dE             d eps       ncg     rms          rms(c)
DAV:   1    -0.282075829043E+03   -0.28208E+03   -0.40029E+00 13992   0.186E+01    0.316E+00
DAV:   2    -0.282074393852E+03    0.14352E-02   -0.35642E-01 14400   0.406E+00    0.271E+00
DAV:   3    -0.282069483561E+03    0.49103E-02   -0.78578E-02 15080   0.234E+00    0.143E+00
DAV:   4    -0.282068554059E+03    0.92950E-03   -0.11309E-02 14152   0.103E+00    0.539E-01
DAV:   5    -0.282068728066E+03   -0.17401E-03   -0.10352E-03 14880   0.244E-01    0.856E-02
DAV:   6    -0.282068689183E+03    0.38883E-04   -0.13420E-04 15064   0.107E-01    0.692E-02
DAV:   7    -0.282068698935E+03   -0.97519E-05   -0.10820E-05  7168   0.379E-02    0.313E-02
DAV:   8    -0.282068692882E+03    0.60536E-05   -0.51803E-06  6600   0.382E-02
   1 F= -.28206869E+03 E0= -.28206869E+03  d E =-.942511E-28
  in kB      78.09101    77.87479    77.99168     0.26420    -0.03967    -0.34019
  external pressure =       77.99 kB  Pullay stress =        0.00 kB

AlF3 at 8 GPa, as DFT relaxed it:
R-3c; a 4.528, b 4.528, c 12.447, α 90.0, β 90.0, γ 120.0
Al 6b 0.667 0.333 0.333
F 18e 0.639 0.000 0.250
Al has 6 F at 1.78 Å.

VASP's OSZICAR for AlF3 at 8 GPa, and the stress from its OUTCAR, to which the script adds a correction for the finite basis (the Pulay stress):
       N       E                     dE             d eps       ncg     rms          rms(c)
DAV:   1    -0.613007979096E+02   -0.61301E+02   -0.83453E-01 13040   0.105E+01    0.129E+00
DAV:   2    -0.612926947489E+02    0.81032E-02   -0.45357E-02 16362   0.239E+00    0.154E+00
DAV:   3    -0.612918204785E+02    0.87427E-03   -0.31411E-03 16268   0.532E-01    0.101E+00
DAV:   4    -0.612920720195E+02   -0.25154E-03   -0.54720E-04 16300   0.320E-01    0.243E-01
DAV:   5    -0.612921855130E+02   -0.11349E-03   -0.22830E-04 16348   0.121E-01    0.246E-02
DAV:   6    -0.612921909639E+02   -0.54509E-05   -0.59137E-06 10864   0.290E-02    0.621E-03
DAV:   7    -0.612921965954E+02   -0.56315E-05   -0.14040E-06  8200   0.228E-02    0.380E-03
DAV:   8    -0.612921958265E+02    0.76892E-06   -0.48850E-07  7488   0.594E-03
   1 F= -.61292196E+02 E0= -.61292196E+02  d E =-.751600E-28
  in kB      75.04215    75.04215    75.53891    -0.00000     0.00000     0.00000
  external pressure =       75.21 kB  Pullay stress =        0.00 kB

Al2O3 at 8 GPa, as DFT relaxed it:
R-3c; a 4.706, b 4.706, c 12.832, α 90.0, β 90.0, γ 120.0
Al 12c 0.667 0.333 0.482
O 18e 0.693 0.000 0.250
Al has 6 O at 1.83–1.95 Å.

VASP's OSZICAR for Al2O3 at 8 GPa, and the stress from its OUTCAR, to which the script adds a correction for the finite basis (the Pulay stress):
       N       E                     dE             d eps       ncg     rms          rms(c)
DAV:   1    -0.950664252947E+02   -0.95066E+02   -0.14444E+00  3424   0.104E+01    0.209E+00
DAV:   2    -0.950486340211E+02    0.17791E-01   -0.92027E-02  4336   0.312E+00    0.212E+00
DAV:   3    -0.950469405803E+02    0.16934E-02   -0.15433E-02  4344   0.890E-01    0.114E+00
DAV:   4    -0.950477068609E+02   -0.76628E-03   -0.27232E-03  4136   0.696E-01    0.445E-01
DAV:   5    -0.950475865706E+02    0.12029E-03   -0.88949E-04  4232   0.228E-01    0.341E-02
DAV:   6    -0.950475956498E+02   -0.90793E-05   -0.81735E-05  4296   0.772E-02    0.322E-02
DAV:   7    -0.950476083573E+02   -0.12707E-04   -0.24353E-06  2520   0.244E-02    0.388E-03
DAV:   8    -0.950476058732E+02    0.24841E-05   -0.93846E-07  2064   0.938E-03
   1 F= -.95047606E+02 E0= -.95047606E+02  d E =-.382305E-17
  in kB      77.74657    77.74657    77.52793     0.00000     0.00000     0.00000
  external pressure =       77.67 kB  Pullay stress =        0.00 kB
